# Powder patterns and thermal motion: Fr5Hg, polymorph S555

DFT here is VASP in r²SCAN+rVV10.

Fr5Hg is treated as an alloy, with no charges.

Conventional cell of polymorph S555 in DFT, without thermal expansion
| Space group | a (Å) | b | c | α (°) | β | γ |
| --- | --- | --- | --- | --- | --- | --- |
| P1 | 8.662 | 14.172 | 18.050 | 69.2 | 89.9 | 89.7 |

Its highest X-ray peaks from 2θ = 3.1° to 70°, simulated for a wavelength of 1.5406 Å and lines 0.12° wide, each given by the reflection that adds the most at its top
| h k l | d (Å) | 2θ (°) | Peak's height (highest = 100) |
| --- | --- | --- | --- |
| 0 0 1 | 16.873 | 5.23 | 70 |
| 0 2 −2 | 4.492 | 19.75 | 36 |
| 2 0 0 | 4.331 | 20.49 | 57 |
| 1 3 2 | 4.105 | 21.63 | 41 |
| −1 1 4 | 3.996 | 22.23 | 100 |
| 2 2 −2 | 3.122 | 28.57 | 43 |

Mean square displacements in S555 at 300 K, in PET-MAD (Å²)
| Hg | Fr |
| --- | --- |
| 0.0582 | 0.0504 |

Limits and warnings
Texture, absorption, anomalous scattering and diffuse scattering are left out.
The peaks' angles have no error bar, since PET-MAD's relaxed structure is too far from DFT's for their lines to be compared.
No thermal expansion could be calculated for S555, so its cell is the static one, and a warm sample's lines would shift.
For these phonons DFT's structure of S555 was relaxed afresh in PET-MAD, which changed it by 15.4% in volume and up to 0.57 Å in an atom's place. Only the thermal motion and expansion come from the result, which can differ from the search's structure too.
With the force constants interpolated between the supercell's own wave vectors, S555 has imaginary modes down to 0.24i THz, which are left out of any sum that meets them. At q = (−2/19, 1/19, −5/19) in the primitive cell's reciprocal axes, interpolation gives 0.24i THz, and a supercell that holds that wave vector gives 0.22 THz. So that mode is an artefact of the interpolation.
In S555 64% of the rms force at 100 K isn't harmonic, so its values at that temperature and above are rough.
No neutron scattering length is tabulated for Fr in pymatgen, so there is no neutron pattern.

Potential
The potential here is PET-MAD (pet-mad-s v1.6.0), an open one that learned r²SCAN and covers these elements. It has no spin–orbit coupling, and no bar covers that. Fr is given a mass of 223.02, and the heat and damage of radioactive decay are left out.
